# Local structure and the atoms' vibrations: Na3Li3In3Ga3Cu4C4, polymorph F1-15

The nominal charges in Na3Li3In3Ga3Cu4C4 are Na +1, Li +1, In +1, Ga +1, Cu +1 and C -4.

Local structure and the atoms' vibrations of polymorph F1-15: near contacts, from the learned potential's harmonic phonons
| Pair | Contacts in the primitive cell | Mean length (Å) | Static variance (Å²) | Thermal σ² at 20 K (Å²) | At 300 K | Range of lengths (Å) | Range of σ² at 300 K |
| --- | --- | --- | --- | --- | --- | --- | --- |
| Li–Li | 2 | 2.626 | 0.0020 | 0.0121 | 0.0181 | 2.581 to 2.671 | 0.0170 to 0.0192 |
| Li–C | 38 | 2.321 | 0.0266 | 0.0116 | 0.0214 | 2.111 to 2.784 | 0.0102 to 0.0533 |
| Na–Li | 23 | 3.096 | 0.0508 | 0.0118 | 0.0272 | 2.777 to 3.587 | 0.0199 to 0.0442 |
| Li–Cu | 1 | 2.545 | 0.0000 | 0.0081 | 0.0149 | 2.545 to 2.545 | 0.0149 to 0.0149 |
| Li–Ga from 2.94 Å | 3 | 2.988 | 0.0028 | 0.0122 | 0.0349 | 2.945 to 3.062 | 0.0326 to 0.0376 |
| Li–Ga from 3.27 Å | 1 | 3.274 | 0.0000 | 0.0133 | 0.0489 | 3.274 to 3.274 | 0.0489 to 0.0489 |
| Li–Ga from 3.48 Å | 1 | 3.476 | 0.0000 | 0.0147 | 0.0801 | 3.476 to 3.476 | 0.0801 to 0.0801 |
| Li–In | 7 | 2.957 | 0.0044 | 0.0100 | 0.0231 | 2.821 to 3.047 | 0.0158 to 0.0292 |
| C–C | 6 | 1.259 | 0.0000 | 0.0015 | 0.0015 | 1.256 to 1.260 | 0.0015 to 0.0015 |
| Na–C | 35 | 2.762 | 0.0170 | 0.0111 | 0.0330 | 2.549 to 3.148 | 0.0166 to 0.0703 |
| Na–Cu | 2 | 2.993 | 0.0092 | 0.0065 | 0.0220 | 2.897 to 3.089 | 0.0198 to 0.0241 |
| Na–Ga | 7 | 3.413 | 0.0492 | 0.0082 | 0.0368 | 3.122 to 3.699 | 0.0209 to 0.0533 |
| Na–In | 25 | 3.460 | 0.0728 | 0.0077 | 0.0339 | 3.106 to 4.061 | 0.0153 to 0.0502 |
| Cu–Cu | 25 | 2.562 | 0.0063 | 0.0034 | 0.0118 | 2.421 to 2.763 | 0.0062 to 0.0252 |
| Ga–Cu | 49 | 2.628 | 0.0307 | 0.0041 | 0.0203 | 2.367 to 3.074 | 0.0051 to 0.0861 |
| In–Cu | 26 | 2.860 | 0.0290 | 0.0040 | 0.0221 | 2.566 to 3.273 | 0.0067 to 0.0957 |
| Ga–Ga | 9 | 2.847 | 0.0182 | 0.0042 | 0.0214 | 2.685 to 3.076 | 0.0119 to 0.0482 |
| In–Ga | 26 | 3.098 | 0.0602 | 0.0042 | 0.0244 | 2.754 to 3.698 | 0.0091 to 0.0467 |
| In–In | 11 | 3.038 | 0.0071 | 0.0028 | 0.0133 | 2.934 to 3.186 | 0.0091 to 0.0189 |

The atoms' vibrations in F1-15, where β is the reduced partition function ratio for a nominal isotope one unit heavier than the element's mean mass
| Element | Kinetic energy at 300 K (meV) | Mean force constant (N/m) | 1000 ln β per mass unit at 300 K | At 600 K |
| --- | --- | --- | --- | --- |
| Li | 47.42 | 50 | 42.12 | 10.99 |
| C | 65.36 | 454 | 79.01 | 27.99 |
| Na | 40.37 | 29 | 2.56 | 0.65 |
| Cu | 40.59 | 93 | 1.09 | 0.27 |
| Ga | 40.30 | 85 | 0.83 | 0.21 |
| In | 39.55 | 71 | 0.26 | 0.06 |

Limits and warnings
The motion is harmonic, so the peaks are symmetric. These values have no error bar of their own.
In F1-15 59% of the rms force at 300 K isn't harmonic, so its values at that temperature and above are rough.
No separate long-range electric term is added to the phonons, so the splitting of longitudinal from transverse optical modes is missing at Γ and rough near it.
The Na–Li shell has no clear end, as the next distance after 3.587 Å is 3.788 Å.
The Na–C shell has no clear end, as the next distance after 3.148 Å is 3.330 Å.
The Ga–Cu shell has no clear end, as the next distance after 3.074 Å is 3.191 Å.
The In–Ga shell has no clear end, as the next distance after 3.698 Å is 3.864 Å.
Neutrons are strongly absorbed by natural In, and that absorption is left out.

Wall time and hardware
The phonons, the pair distributions and the neutron spectra together, in the learned potential, for F1-15 (60 atoms in the cell): 105 s on one H100 and 20 CPU cores, both shared with up to five other calculations.
